# A search for the first reaction for S10: Rb9Ca5Sn4H27

Its self-consistent runs, the preliminary ones and those for corrections included. Energies and band edges depend on the cutoff and k-points, and different programs and functionals share no zero
| Program | Functional | Cutoff (eV) | Cell | Å³/atom | k-points | Energy (eV) | Pressure (GPa) | Largest force (eV/Å) |
| --- | --- | --- | --- | --- | --- | --- | --- | --- |
| VASP | r2scan+rvv10 (spin) | 500 | H2 | 11.780 | 30 | −6.81535 |  | 0.0908 |
| VASP | r2scan+rvv10 | 600 | H2 | 12.342 | 18 | −6.82594 | −0.005 | 0.0026 |
| VASP | r2scan+rvv10 | 600 | H2 | 92.853 | 18 | −6.81724 | 0.263 | 0.1970 |
| VASP | r2scan+rvv10 | 600 | H2 | 10.020 | 6 | −6.82759 | 0.105 | 0.0569 |
| VASP | r2scan+rvv10 | 600 | H2 | 15.795 | 22 | −6.82385 | 0.030 | 0.0083 |
| VASP | r2scan+rvv10 | 600 | H2 | 11.696 | 18 | −6.82570 | −0.004 | 0.0037 |
| VASP | r2scan+rvv10 (spin) | 500 | Ca4H8 | 11.866 | 12 | −82.35192 |  | 0.0374 |
| VASP | r2scan+rvv10 | 600 | Ca4H8 | 11.652 | 10 | −82.40991 | 0.017 | 0.0058 |
| VASP | r2scan+rvv10 | 600 | Ca4H8 | 11.652 | 36 | −82.40979 | −0.109 | 0.0057 |
| VASP | r2scan+rvv10 (spin) | 500 | Rb1H1 | 27.110 | 10 | −19.82730 |  | 0.0000 |
| VASP | r2scan+rvv10 | 600 | Rb1H1 | 26.405 | 8 | −19.82993 | 0.004 | 0.0000 |
| VASP | r2scan+rvv10 | 600 | Rb1H1 | 26.405 | 20 | −19.83082 | −0.021 | 0.0000 |
| VASP | r2scan+rvv10 (spin) | 500 | Rb2Sn2H2 | 30.813 | 11 | −88.75817 |  | 0.1620 |
| VASP | r2scan+rvv10 | 600 | Rb2Sn2H2 | 29.780 | 11 | −88.78996 | 0.002 | 0.0049 |
| VASP | r2scan+rvv10 | 600 | Rb2Sn2H2 | 29.780 | 40 | −88.83087 | −0.031 | 0.0279 |
| VASP | r2scan+rvv10 (spin) | 500 | H4 | 13.946 | 24 | −13.63070 |  | 0.0919 |
| VASP | r2scan+rvv10 | 600 | H4 | 11.518 | 16 | −13.65658 | 0.007 | 0.0061 |
| VASP | r2scan+rvv10 | 600 | H4 | 12.527 | 18 | −13.65718 | −0.003 | 0.0024 |
| VASP | r2scan+rvv10 | 600 | H4 | 12.527 | 80 | −13.65719 | −0.222 | 0.0023 |
| VASP | r2scan+rvv10 (spin) | 500 | Ca4H8 | 11.753 | 12 | −82.35565 |  | 0.0191 |
| VASP | r2scan+rvv10 | 600 | Ca4H8 | 11.653 | 10 | −82.40996 | −0.007 | 0.0045 |
| VASP | r2scan+rvv10 | 600 | Ca4H8 | 11.653 | 36 | −82.40974 | −0.120 | 0.0043 |
| VASP | r2scan+rvv10 (spin) | 500 | Mg4O8 | 9.434 | 8 | −85.56784 |  | 0.1088 |
| VASP | r2scan+rvv10 | 600 | Mg4O8 | 9.289 | 6 | −85.58660 | 0.085 | 0.0065 |
| VASP | r2scan+rvv10 | 600 | Mg4O8 | 9.289 | 22 | −85.58614 | 0.089 | 0.0067 |
| VASP | r2scan+rvv10 (spin) | 500 | Mg1O1 | 9.263 | 16 | −15.89598 |  | 0.0000 |
| VASP | r2scan+rvv10 | 600 | Mg1O1 | 9.173 | 16 | −15.89379 | 0.041 | 0.0000 |
| VASP | r2scan+rvv10 | 600 | Mg1O1 | 9.173 | 47 | −15.89402 | 0.042 | 0.0000 |
| VASP | r2scan+rvv10 (spin) | 500 | Mg12O12 | 9.341 | 7 | −189.66485 |  | 0.0317 |
| VASP | r2scan+rvv10 | 600 | Mg12O12 | 9.227 | 6 | −189.64492 | 0.024 | 0.0032 |
| VASP | r2scan+rvv10 | 600 | Mg12O12 | 9.227 | 14 | −189.64770 | 0.016 | 0.0028 |
| VASP | r2scan+rvv10 (spin) | 500 | Mg8O8 | 9.372 | 8 | −126.07959 |  | 0.0653 |
| VASP | r2scan+rvv10 | 600 | Mg8O8 | 9.251 | 8 | −126.07333 | 0.035 | 0.0068 |
| VASP | r2scan+rvv10 | 600 | Mg8O8 | 9.251 | 21 | −126.07379 | 0.041 | 0.0067 |
| VASP | r2scan+rvv10 (spin) | 500 | H4Mg1Rb2 | 17.073 | 12 | −51.84407 |  | 0.0406 |
| VASP | r2scan+rvv10 | 600 | H4Mg1Rb2 | 16.999 | 8 | −51.85755 | 0.002 | 0.0016 |
| VASP | r2scan+rvv10 | 600 | H4Mg1Rb2 | 16.999 | 20 | −51.85876 | −0.060 | 0.0020 |
| VASP | r2scan+rvv10 (spin) | 500 | Ca1Mg30Sn1O32 | 9.729 | 6 | −528.69789 |  | 0.1459 |
| VASP | r2scan+rvv10 | 600 | Ca1Mg30Sn1O32 | 9.609 | 4 | −528.73315 | 0.010 | 0.0034 |
| VASP | r2scan+rvv10 | 600 | Ca1Mg30Sn1O32 | 9.609 | 9 | −528.73402 | −0.009 | 0.0022 |
